# Optical properties: KEr3Te3Br18Cl4, polymorph S620

The nominal charges in KEr3Te3Br18Cl4 are K +1, Er +3, Te +4, Br -1 and Cl -1.

Optical properties of KEr3Te3Br18Cl4 in polymorph S620
Structure: S620 (P1), 58 atoms
4f electrons kept in the core: Er
Method: independent electrons in r²SCAN+rVV10, shifted by 0.57 eV to HSE06's gap
Left out: excitons, local fields (not in the ±; a field response has them), transitions that need a phonon, spin–orbit coupling in the spectrum, bands over 24 eV up
Not converged: absorption just above the edge, and so its onset and a film's efficiency


VASP, diagonal of the static dielectric tensor before the shift (principal values and birefringence use the whole tensor)
     E(ev)        X           Y           Z
    0.000000    4.728680    4.445979    4.534748

VASP, HSE06's levels at the band edges (eV)
 k-point     3 :       0.2500    0.0000    0.0000
  band No.  band energies     occupation
    207      -0.7365      2.00000
    208      -0.6455      2.00000
    209       2.2543      0.00000
    210       2.2627      0.00000
 k-point     4 :       0.0000    0.0000    0.5000
  band No.  band energies     occupation
    207      -0.7715      2.00000
    208      -0.6604      2.00000
    209       2.1978      0.00000
    210       2.2099      0.00000

Direct transitions in r²SCAN+rVV10, with oscillator strengths f along x, y, z
lowest: 2.306 eV at (0.25, 0.5, 0.5), (Br p 92%) → (Te p 45% and Br p 44%), f = 0.0363, 0.0043, 0.0009
lowest with f ≥ 0.05: 2.560 eV at Γ, (Br p 93%) → (Br p 46% and Te p 43%), f = 0.2764, 0.0275, 0.0000

First and highest prominent peaks of the mean ε₂ below 13 eV
4.14 eV: 5.92, Br p → Br p 40% and Br p → Te p 40%
10.00 eV: 3.91, Br p → Er d 16% and Br p → Br d 14%

Highest prominent peak of the loss function below 25 eV
21.1 eV: 1.94

Colour of daylight after 10 µm (CIELAB)
after the shift: L* 100, a* -6, b* 11
with no shift: L* 86, a* 22, b* 143

Values (± is the change between k-meshes, and at least the last digit)
Gap in r²SCAN+rVV10 (eV): 2.27
Gap in HSE06 (eV): 2.84 ± 0.01
Least direct gap after the shift (eV): 2.88 ± 0.01
Gap in HSE06 with r²SCAN's spin–orbit change (eV): 2.61 ± 0.01
Mean electronic permittivity after the shift: 4.24 ± 0.01
Most that the missing bands could add to it, by the sum rule: 0.01
Mean permittivity with no shift: 4.57
Mean index at 589 nm: 2.198 ± 0.002
Birefringence at 589 nm without local fields: 0.110 ± 0.002
Abbe number: 9 ± 1
Energy at which absorption first reaches 1 per µm (eV): 2.91 ± 0.02
Absorption 0.5 eV above the least direct gap (1/µm): 14.0 ± 0.6
Exciton's radius in the hydrogen model (Å): 0.8 (under the model's least radius, 8; binding: no value)
Ideal solar efficiency of a 500 nm film (%): 5.4 ± 0.1
Solar limit of a perfect absorber with the same gap (%): 6.5 ± 0.1



Wall time and hardware
Rough PBE steps, only to start the orbitals (for the spectrum), in VASP at 600 eV, 58 atoms of S620 (P1), 2 k-points, 270 bands: 165 s on 60 CPU cores (Intel(R) Xeon(R) Processor)
r²SCAN+rVV10, self-consistent (for the spectrum), in VASP at 600 eV, 58 atoms of S620 (P1), 2 k-points, 270 bands: 356 s on 60 CPU cores (Intel(R) Xeon(R) Processor)
r²SCAN+rVV10, dielectric function at the held density (for the spectrum), in VASP at 600 eV, 58 atoms of S620 (P1), 2 k-points, 780 bands: 336 s on 60 CPU cores (Intel(R) Xeon(R) Processor)
r²SCAN+rVV10, dielectric function at the held density (for the spectrum), in VASP at 600 eV, 58 atoms of S620 (P1), 12 k-points, 780 bands: 1997 s on 60 CPU cores (Intel(R) Xeon(R) Processor)
r²SCAN+rVV10, dipoles at single k-points at the held density (for the spectrum), in VASP at 600 eV, 58 atoms of S620 (P1), 4 k-points, 300 bands: 811 s on 60 CPU cores (Intel(R) Xeon(R) Processor)
Rough PBE steps, only to start the orbitals (for HSE06's gap), in VASP at 500 eV, 58 atoms of S620 (P1), 2 k-points, 264 bands: 158 s on 16 CPU cores (AMD EPYC)
r²SCAN, self-consistent (for HSE06's gap), in VASP at 500 eV, 58 atoms of S620 (P1), 2 k-points, 264 bands: 233 s on 16 CPU cores (AMD EPYC)
r²SCAN, continued with the band edges' points (for HSE06's gap), in VASP at 500 eV, 58 atoms of S620 (P1), 4 k-points, 262 bands: 452 s on 16 CPU cores (AMD EPYC)
HSE06, self-consistent from converged r²SCAN orbitals (for HSE06's gap), in VASP at 500 eV, 58 atoms of S620 (P1), 4 k-points, 240 bands: 2660 s on 16 CPU cores (AMD EPYC)
Rough PBE steps, only to start the orbitals (for the error bar of HSE06's gap), in VASP at 500 eV, 58 atoms of S620 (P1), 2 k-points, 262 bands: 204 s on 16 CPU cores (Intel(R) Xeon(R) Processor)
r²SCAN, self-consistent (for the error bar of HSE06's gap), in VASP at 500 eV, 58 atoms of S620 (P1), 2 k-points, 262 bands: 227 s on 16 CPU cores (Intel(R) Xeon(R) Processor)
r²SCAN, continued with the band edges' points (for the error bar of HSE06's gap), in VASP at 500 eV, 58 atoms of S620 (P1), 4 k-points, 262 bands: 515 s on 16 CPU cores (Intel(R) Xeon(R) Processor)
HSE06, self-consistent from converged r²SCAN orbitals (for the error bar of HSE06's gap), in VASP at 500 eV, 58 atoms of S620 (P1), 4 k-points, 240 bands: 1637 s on 16 CPU cores (Intel(R) Xeon(R) Processor)
Rough PBE steps, only to start the orbitals (for the spin–orbit change), in VASP at 500 eV, 58 atoms of S620 (P1), 2 k-points, 262 bands: 236 s on 16 CPU cores (AMD EPYC)
r²SCAN, self-consistent (for the spin–orbit change), in VASP at 500 eV, 58 atoms of S620 (P1), 2 k-points, 262 bands: 241 s on 16 CPU cores (AMD EPYC)
r²SCAN, continued with the band edges' points (for the spin–orbit change), in VASP at 500 eV, 58 atoms of S620 (P1), 4 k-points, 262 bands: 541 s on 16 CPU cores (AMD EPYC)
Rough PBE steps, only to start the orbitals of spinors (for the spin–orbit change), in VASP at 500 eV, 58 atoms of S620 (P1), 2 k-points, 524 bands: 1411 s on 16 CPU cores (AMD EPYC)
r²SCAN with spin–orbit coupling, self-consistent (for the spin–orbit change), in VASP at 500 eV, 58 atoms of S620 (P1), 2 k-points, 524 bands: 2522 s on 16 CPU cores (AMD EPYC)
r²SCAN with spin–orbit coupling, continued with the band edges' points (for the spin–orbit change), in VASP at 500 eV, 58 atoms of S620 (P1), 4 k-points, 524 bands: 3033 s on 16 CPU cores (AMD EPYC)

Further known sources of error: the limited number of empty bands.
